# Charges and bonding: RbCu2BO3, polymorph S1

Calculated with VASP (r²SCAN+rVV10, r²SCAN and HSE06).

The nominal charges in RbCu2BO3 are Rb +1, Cu +1, B +3 and O -2.

Charges and bonding of RbCu2BO3 in polymorph S1
Structure: S1 (Cmce), 28 atoms
Method: Bader basins of the density in r²SCAN with rVV10, by critic2

Bader charges (e) and basin volumes (Å³), as each element's mean (± is the change with lighter settings and to HSE06, and at least 0.01)
Rb: +0.83 ± 0.01, nominal charge +1, volume 26.1
Cu: +0.56 ± 0.01, nominal charge +1, volume 21.3, sites from +0.55 to +0.57
B: +2.36 ± 0.02, nominal charge +3, volume 2.0
O: -1.44 ± 0.01, nominal charge -2, volume 16.5, sites from -1.47 to -1.39
Nominal charges are assumed with the formula, for every polymorph alike, and need not be this structure's oxidation states

Hirshfeld charges (e), as each element's mean
Rb +0.27, Cu +0.24, B +0.19, O -0.31

Least density on the line between neighbours (e/Å³), as a mean, with their mean distance and the ELF there
B–O: 1.40 at 1.37 Å, ELF 0.74
Cu–O: 0.86 at 1.81 Å, ELF 0.26
Cu–Cu: 0.15 at 2.84 Å, ELF 0.15
Rb–O: 0.13 at 2.80 Å, ELF 0.04
Rb–Cu: 0.04 at 3.56 Å, ELF 0.03
Only the outer shell of B counts in this ELF, which raises it beside that element even where a bond is ionic. A high value there doesn't show covalent bonding.

Range of the smooth density's electrostatic energy at the nuclei, among each element's sites (eV; not core levels: no exchange, correlation or one-centre terms)
Rb 0.00, Cu 0.40, B 0.00, O 1.11

Wall time and hardware
Rough PBE steps, only to start the orbitals (for the charges; the 3 starts that it took to settle the electrons), in VASP at 600 eV, 28 atoms of S1 (Cmce), 8 k-points, 132 bands: 179 s on 16 CPU cores (Intel(R) Xeon(R) Processor)
r²SCAN+rVV10, self-consistent (for the charges; the 4 passes that it took to settle the electrons), in VASP at 600 eV, 28 atoms of S1 (Cmce), 8 k-points, 132 bands: 787 s on 16 CPU cores (Intel(R) Xeon(R) Processor)
r²SCAN+rVV10, ELF of converged orbitals (for the charges), in VASP at 600 eV, 28 atoms of S1 (Cmce), 8 k-points, 132 bands: 7 s on 16 CPU cores (Intel(R) Xeon(R) Processor)
Rough PBE steps, only to start the orbitals (for the charges' error bars), in VASP at 500 eV, 28 atoms of S1 (Cmce), 3 k-points, 135 bands: 54 s on 60 CPU cores (Intel(R) Xeon(R) Processor)
r²SCAN, self-consistent (for the charges' error bars), in VASP at 500 eV, 28 atoms of S1 (Cmce), 3 k-points, 135 bands: 93 s on 60 CPU cores (Intel(R) Xeon(R) Processor)
HSE06, self-consistent from converged r²SCAN orbitals (for the charges' error bars), in VASP at 500 eV, 28 atoms of S1 (Cmce), 3 k-points, 120 bands: 218 s on 60 CPU cores (Intel(R) Xeon(R) Processor)
Bader basins in critic2, 28 atoms of S1 (Cmce), grid 96×96×180: 3.9 s with 16 CPU threads (Intel(R) Xeon(R) Processor)
Hirshfeld charges in critic2, 28 atoms of S1 (Cmce), grid 96×96×180: 15.5 s with 16 CPU threads (Intel(R) Xeon(R) Processor)
